# A search for the first reaction for F2-1: KEr3Te3Br18Cl4

Its self-consistent runs, the preliminary ones and those for corrections included. Energies and band edges depend on the cutoff and k-points, and different programs and functionals share no zero
| Program | Functional | Cutoff (eV) | Cell | Å³/atom | k-points | Energy (eV) | Pressure (GPa) | Largest force (eV/Å) |
| --- | --- | --- | --- | --- | --- | --- | --- | --- |
| VASP | r2scan+rvv10 (spin, 4f in the core) | 500 | Er2Br6 | 36.681 | 10 | −162.63798 |  | 0.2504 |
| VASP | r2scan+rvv10 (4f in the core) | 600 | Er2Br6 | 33.720 | 7 | −162.73035 | −0.065 | 0.0127 |
| VASP | r2scan+rvv10 (4f in the core) | 600 | Er2Br6 | 33.720 | 27 | −162.73119 | −0.051 | 0.0097 |
| VASP | r2scan+rvv10 (spin) | 500 | Te8Br32 | 38.588 | 3 | −635.62979 |  | 0.2356 |
| VASP | r2scan+rvv10 | 600 | Te8Br32 | 34.014 | 2 | −636.21921 | 0.035 | 0.0080 |
| VASP | r2scan+rvv10 | 600 | Te8Br32 | 34.014 | 8 | −636.24341 | 0.040 | 0.0111 |
| VASP | r2scan+rvv10 (spin) | 500 | K4Te2Br12 | 34.653 | 5 | −260.71910 |  | 0.0195 |
| VASP | r2scan+rvv10 | 600 | K4Te2Br12 | 33.232 | 4 | −260.75642 | 0.010 | 0.0034 |
| VASP | r2scan+rvv10 | 600 | K4Te2Br12 | 33.232 | 14 | −260.78204 | −0.003 | 0.0205 |
| VASP | r2scan+rvv10 (spin, 4f in the core) | 500 | K4Er8Cl28 | 27.837 | 3 | −567.49404 |  | 0.2102 |
| VASP | r2scan+rvv10 (4f in the core) | 600 | K4Er8Cl28 | 26.105 | 3 | −567.82445 | 0.020 | 0.0193 |
| VASP | r2scan+rvv10 (4f in the core) | 600 | K4Er8Cl28 | 26.105 | 11 | −567.82584 | 0.078 | 0.0174 |
| VASP | r2scan+rvv10 (spin) | 500 | Si8Br32 | 37.247 | 2 | −522.96478 |  | 0.1526 |
| VASP | r2scan+rvv10 | 600 | Si8Br32 | 32.736 | 2 | −523.40841 | 0.023 | 0.0102 |
| VASP | r2scan+rvv10 | 600 | Si8Br32 | 32.736 | 4 | −523.41174 | 0.033 | 0.0108 |
| VASP | r2scan+rvv10 (spin) | 500 | Te16Br8 | 35.253 | 4 | −512.52891 |  | 0.2331 |
| VASP | r2scan+rvv10 | 600 | Te16Br8 | 32.952 | 3 | −513.12773 | −0.009 | 0.0123 |
| VASP | r2scan+rvv10 | 600 | Te16Br8 | 33.974 | 4 | −512.67710 | 0.011 | 0.0187 |
| VASP | r2scan+rvv10 | 600 | Te16Br8 | 33.974 | 12 | −512.88074 | −0.041 | 0.0755 |
| VASP | r2scan+rvv10 (spin) | 500 | Si4Cl16 | 35.023 | 6 | −155.75667 |  | 0.0757 |
| VASP | r2scan+rvv10 | 600 | Si4Cl16 | 27.500 | 4 | −156.29109 | −0.043 | 0.0113 |
| VASP | r2scan+rvv10 | 600 | Si4Cl16 | 27.277 | 5 | −156.29468 | 0.009 | 0.0015 |
| VASP | r2scan+rvv10 | 600 | Si4Cl16 | 27.277 | 15 | −156.29579 | 0.082 | 0.0022 |
| VASP | r2scan+rvv10 (spin) | 500 | Si4Br16 | 36.588 | 6 | −261.50415 |  | 0.1304 |
| VASP | r2scan+rvv10 | 600 | Si4Br16 | 33.016 | 4 | −261.66186 | −0.015 | 0.0158 |
| VASP | r2scan+rvv10 | 600 | Si4Br16 | 33.016 | 13 | −261.67100 | −0.012 | 0.0138 |
| VASP | r2scan+rvv10 (spin) | 500 | Te12Br8 | 35.697 | 6 | −411.57583 |  | 0.1279 |
| VASP | r2scan+rvv10 | 600 | Te12Br8 | 33.678 | 4 | −411.82538 | −0.034 | 0.0108 |
| VASP | r2scan+rvv10 | 600 | Te12Br8 | 33.678 | 14 | −411.73951 | 0.034 | 0.0576 |
| VASP | r2scan+rvv10 (spin) | 500 | Te8Br32 | 38.497 | 3 | −635.52437 |  | 0.1751 |
| VASP | r2scan+rvv10 | 600 | Te8Br32 | 33.785 | 3 | −636.17163 | 0.033 | 0.0185 |
| VASP | r2scan+rvv10 | 600 | Te8Br32 | 33.849 | 3 | −636.17417 | −0.003 | 0.0066 |
| VASP | r2scan+rvv10 | 600 | Te8Br32 | 33.849 | 8 | −636.21230 | 0.003 | 0.0290 |
| VASP | r2scan+rvv10 (spin, 4f in the core) | 500 | Br2Cl4Er2 | 35.905 | 10 | −136.10781 |  | 0.0466 |
| VASP | r2scan+rvv10 (4f in the core) | 600 | Br2Cl4Er2 | 30.616 | 8 | −136.28918 | −0.021 | 0.0071 |
| VASP | r2scan+rvv10 (4f in the core) | 600 | Br2Cl4Er2 | 30.541 | 8 | −136.28921 | 0.001 | 0.0014 |
| VASP | r2scan+rvv10 (4f in the core) | 600 | Br2Cl4Er2 | 30.541 | 33 | −136.29337 | 0.042 | 0.0030 |
